# Searches of neighbouring compositions: K3AgSe2O6

DFT here is VASP in r²SCAN+rVV10. “The potential” is a learned interatomic potential.

K3AgSe2O8, as DFT relaxed it:
Pc; a 5.786, b 7.624, c 11.436, α 90.0, β 117.9, γ 90.0
K 2a 0.964 0.243 0.458
K 2a 0.023 0.270 0.042
K 2a 0.684 0.910 0.156
Ag 2a 0.306 0.439 0.840
Se 2a 0.345 0.998 0.325
Se 2a 0.657 0.531 0.674
O 2a 0.311 0.204 0.359
O 2a 0.194 0.134 0.882
O 2a 0.364 0.474 0.556
O 2a 0.689 0.540 0.318
O 2a 0.884 0.568 0.146
O 2a 0.215 0.035 0.663
O 2a 0.660 0.953 0.395
O 2a 0.697 0.744 0.677
K has 7 O at 2.62–3.10 Å; Ag has 5 O at 2.35–2.73 Å; Se has 4 O at 1.64–1.66 Å.

The relaxation of K3AgSe2O8 on the coarser k-mesh, printed by the script:
step   energy/eV  volume/Å³  force/(eV/Å)  pressure/GPa  cycles
   1  -272.35003    450.575        0.6664         1.566       9
   2  -272.34857    441.622        0.6781         2.242      10
   3   -272.4272    445.405        0.1143        -0.085      12
   4  -272.42728    447.073        0.0762         -0.08      12
   5   -272.4343    446.968        0.0487        -0.012      12
   6  -272.43484    445.846        0.0352        -0.023      12

VASP's OSZICAR for K3AgSe2O8, on the final 4×3×3 k-mesh:
       N       E                     dE             d eps       ncg     rms          rms(c)
DAV:   1    -0.272435112310E+03   -0.27244E+03   -0.39428E+00  5304   0.146E+01    0.156E+00
DAV:   2    -0.272441623243E+03   -0.65109E-02   -0.31750E-01  6776   0.352E+00    0.148E+00
DAV:   3    -0.272443090399E+03   -0.14672E-02   -0.21746E-02  6792   0.876E-01    0.109E+00
DAV:   4    -0.272444018425E+03   -0.92803E-03   -0.58317E-03  6928   0.467E-01    0.255E-01
DAV:   5    -0.272443963696E+03    0.54728E-04   -0.93778E-04  6784   0.243E-01    0.237E-01
DAV:   6    -0.272444011253E+03   -0.47557E-04   -0.40075E-04  6600   0.103E-01    0.858E-02
DAV:   7    -0.272444002234E+03    0.90193E-05   -0.14161E-04  5888   0.109E-01    0.296E-02
DAV:   8    -0.272444004120E+03   -0.18862E-05   -0.24803E-05  4104   0.595E-02
   1 F= -.27244400E+03 E0= -.27244400E+03  d E =-.286311E-71

KAg3Se2O6, as DFT relaxed it:
P-1; a 4.910, b 8.919, c 9.390, α 107.2, β 102.7, γ 105.5
K 2i 0.125 0.523 0.714
Ag 2i 0.598 0.351 0.866
Ag 2i 0.605 0.024 0.211
Ag 2i 0.209 0.886 0.392
Se 2i 0.333 0.267 0.439
Se 2i 0.102 0.224 0.020
O 2i 0.903 0.685 0.119
O 2i 0.687 0.275 0.443
O 2i 0.698 0.803 0.412
O 2i 0.739 0.190 0.021
O 2i 0.298 0.399 0.185
O 2i 0.872 0.915 0.721
K has 6 O at 2.60–2.78 Å; Ag has 5 or 6 O at 2.34–2.71 Å; Se has 3 O at 1.70–1.73 Å.

The relaxation of KAg3Se2O6 on the coarser k-mesh, printed by the script:
step   energy/eV  volume/Å³  force/(eV/Å)  pressure/GPa  cycles
   1  -275.21203    365.015        0.8142         1.105      10
   2  -275.22503    357.757        0.8376         1.978      12
   3  -275.28586    357.671        0.2159         0.418      12
   4  -275.27845    358.898        0.3236         -0.55      12
   5  -275.29615    359.686        0.1093        -0.254      11
   6  -275.31208    358.065        0.1094        -0.057      12
   7  -275.31537    358.055        0.0539         0.005      11
   8  -275.31689    357.975        0.0441          0.03      12
   9  -275.31648    358.022        0.1234        -0.115      12
  10  -275.31821    357.857        0.0443         0.005      11
  11  -275.31892    358.022        0.0303         0.016      12

VASP's OSZICAR for KAg3Se2O6, on the final 5×3×3 k-mesh:
       N       E                     dE             d eps       ncg     rms          rms(c)
DAV:   1    -0.275371164160E+03   -0.27537E+03   -0.50155E+00  8988   0.156E+01    0.225E+00
DAV:   2    -0.275329680794E+03    0.41483E-01   -0.44272E-01 10964   0.541E+00    0.133E+00
DAV:   3    -0.275325339188E+03    0.43416E-02   -0.59360E-02 10372   0.137E+00    0.687E-01
DAV:   4    -0.275324550550E+03    0.78864E-03   -0.11038E-02 10372   0.829E-01    0.221E-01
DAV:   5    -0.275323693325E+03    0.85723E-03   -0.28533E-03 10948   0.363E-01    0.665E-02
DAV:   6    -0.275323774338E+03   -0.81014E-04   -0.52938E-04 10772   0.113E-01    0.605E-02
DAV:   7    -0.275323780055E+03   -0.57169E-05   -0.58741E-05  8996   0.805E-02
   1 F= -.27532378E+03 E0= -.27532378E+03  d E =-.463581E-28

K3AgSe2O7, as DFT relaxed it:
P-1; a 5.540, b 7.340, c 10.837, α 87.7, β 89.6, γ 89.3
K 2i 0.763 0.451 0.235
K 2i 0.255 0.315 0.414
K 2i 0.744 0.950 0.256
Ag 2i 0.259 0.626 0.061
Se 2i 0.249 0.778 0.411
Se 2i 0.231 0.184 0.072
O 2i 0.297 0.362 0.166
O 2i 0.249 0.978 0.336
O 2i 0.491 0.660 0.373
O 2i 0.751 0.200 0.437
O 2i 0.005 0.666 0.375
O 2i 0.700 0.723 0.068
O 2i 0.079 0.812 0.926
K has 7 or 8 O at 2.62–3.11 Å; Ag has 3 O at 2.20–2.56 Å; Se has 3 or 4 O at 1.65–1.72 Å.

The relaxation of K3AgSe2O7 on the coarser k-mesh, printed by the script:
step   energy/eV  volume/Å³  force/(eV/Å)  pressure/GPa  cycles
   1  -259.13832    444.557        0.6993         1.196      12
   2  -259.13482    435.721        0.7002         1.804      11
   3  -259.19417    441.322        0.0515        -0.025      13
   4  -259.18874    439.774        0.1096        -0.096      12
   5  -259.19804    440.338         0.028        -0.013      12

VASP's OSZICAR for K3AgSe2O7, on the final 4×3×2 k-mesh:
       N       E                     dE             d eps       ncg     rms          rms(c)
DAV:   1    -0.259213082058E+03   -0.25921E+03   -0.40026E+00  4760   0.156E+01    0.172E+00
DAV:   2    -0.259202976498E+03    0.10106E-01   -0.38497E-01  6088   0.531E+00    0.146E+00
DAV:   3    -0.259202256017E+03    0.72048E-03   -0.40276E-02  6528   0.123E+00    0.103E+00
DAV:   4    -0.259200404587E+03    0.18514E-02   -0.86924E-03  5960   0.668E-01    0.275E-01
DAV:   5    -0.259199844593E+03    0.55999E-03   -0.29659E-03  6320   0.529E-01    0.216E-01
DAV:   6    -0.259199950759E+03   -0.10617E-03   -0.12834E-03  6384   0.184E-01    0.146E-01
DAV:   7    -0.259199914998E+03    0.35761E-04   -0.19418E-04  6016   0.137E-01    0.639E-02
DAV:   8    -0.259199918971E+03   -0.39728E-05   -0.44914E-05  4720   0.524E-02
   1 F= -.25919992E+03 E0= -.25919992E+03  d E =-.113151E-50

Ag2SeO4, as DFT relaxed it:
Fddd (origin choice 1); a 5.779, b 10.897, c 12.841, α 90.0, β 90.0, γ 90.0
Ag 16f 0.000 0.803 0.000
Se 8b 0.500 0.000 0.000
O 32h 0.661 0.909 0.074
Ag has 6 O at 2.35–2.67 Å; Se has 4 O at 1.66 Å.

The relaxation of Ag2SeO4 on the coarser k-mesh, printed by the script:
step   energy/eV  volume/Å³  force/(eV/Å)  pressure/GPa  cycles
   1  -157.34388    206.931        0.0385        -1.292       9
   2  -157.36645     202.81         0.036        -0.072      11
   3  -157.36862     201.84        0.0076         0.148       9
   4  -157.36864     202.17        0.0053        -0.072      12

VASP's OSZICAR for Ag2SeO4, on the final 5×4×4 k-mesh:
       N       E                     dE             d eps       ncg     rms          rms(c)
DAV:   1    -0.157453244293E+03   -0.15745E+03   -0.40175E+00  9641   0.189E+01    0.228E+00
DAV:   2    -0.157369796020E+03    0.83448E-01   -0.43911E-01 10924   0.892E+00    0.117E+00
DAV:   3    -0.157369350462E+03    0.44556E-03   -0.78678E-02 11509   0.203E+00    0.489E-01
DAV:   4    -0.157369416758E+03   -0.66295E-04   -0.13968E-02 10572   0.157E+00    0.219E-01
DAV:   5    -0.157368918140E+03    0.49862E-03   -0.25780E-03 11764   0.707E-01    0.266E-02
DAV:   6    -0.157368963608E+03   -0.45468E-04   -0.27787E-04 10996   0.119E-01    0.213E-02
DAV:   7    -0.157368970910E+03   -0.73022E-05   -0.92401E-06  6868   0.295E-02    0.968E-03
DAV:   8    -0.157368976977E+03   -0.60669E-05   -0.57559E-06  5036   0.276E-02    0.166E-03
DAV:   9    -0.157368978089E+03   -0.11117E-05   -0.44588E-06  4460   0.240E-02
   1 F= -.15736898E+03 E0= -.15736898E+03  d E =-.949126E-83

K2SeO4, as DFT relaxed it:
Pnma; a 7.554, b 5.905, c 10.297, α 90.0, β 90.0, γ 90.0
K 4c 0.505 0.250 0.795
K 4c 0.338 0.250 0.417
Se 4c 0.277 0.250 0.080
O 4c 0.495 0.250 0.074
O 4c 0.190 0.250 0.932
O 8d 0.794 0.978 0.843
K has 6 or 7 O at 2.60–3.07 Å; Se has 4 O at 1.64–1.66 Å.

The relaxation of K2SeO4 on the coarser k-mesh, printed by the script:
step   energy/eV  volume/Å³  force/(eV/Å)  pressure/GPa  cycles
   1  -258.65732    477.696        0.2413        -0.816       9
   2  -258.70414    468.206          0.25        -0.185      22
   3  -258.72549    459.784        0.0459        -0.022      11
   4  -258.72748    459.311        0.0344         0.012      14

VASP's OSZICAR for K2SeO4, on the final 4×3×3 k-mesh:
       N       E                     dE             d eps       ncg     rms          rms(c)
DAV:   1    -0.258837163300E+03   -0.25884E+03   -0.36826E+00  3992   0.133E+01    0.206E+00
DAV:   2    -0.258746192551E+03    0.90971E-01   -0.50624E-01  5168   0.468E+00    0.186E+00
DAV:   3    -0.258746614101E+03   -0.42155E-03   -0.59478E-02  4928   0.956E-01    0.126E+00
DAV:   4    -0.258747766865E+03   -0.11528E-02   -0.52854E-03  5032   0.407E-01    0.337E-01
DAV:   5    -0.258747334568E+03    0.43230E-03   -0.42483E-03  4784   0.243E-01    0.249E-01
DAV:   6    -0.258747470768E+03   -0.13620E-03   -0.88759E-04  5144   0.132E-01    0.103E-01
DAV:   7    -0.258747398578E+03    0.72190E-04   -0.20509E-04  4392   0.868E-02    0.273E-02
DAV:   8    -0.258747401511E+03   -0.29331E-05   -0.33862E-05  3296   0.331E-02
   1 F= -.25874740E+03 E0= -.25874740E+03  d E =-.469462E-27

Ag2SeO3, as DFT relaxed it:
P21/c; a 4.770, b 10.213, c 6.941, α 90.0, β 90.8, γ 90.0
Ag 4e 0.728 0.418 0.378
Ag 4e 0.273 0.245 0.091
Se 4e 0.752 0.092 0.350
O 4e 0.809 0.280 0.693
O 4e 0.778 0.537 0.694
O 4e 0.392 0.104 0.359
Ag has 5 or 6 O at 2.31–2.69 Å; Se has 3 O at 1.71–1.72 Å.

The relaxation of Ag2SeO3 on the coarser k-mesh, printed by the script:
step   energy/eV  volume/Å³  force/(eV/Å)  pressure/GPa  cycles
   1  -290.05876    350.668        0.1589        -1.465      10
   2  -290.10764    343.678        0.1768        -0.662      10
   3  -290.18124    338.388        0.1006         0.231      10
   4  -290.19877    337.841        0.1064         0.123      11
   5  -290.21335    336.233        0.1453         0.189      11
   6  -290.22302     337.59        0.0638         0.021      11
   7  -290.22588     338.11        0.0355        -0.053      11

VASP's OSZICAR for Ag2SeO3, on the final 5×4×3 k-mesh:
       N       E                     dE             d eps       ncg     rms          rms(c)
DAV:   1    -0.290299358332E+03   -0.29030E+03   -0.50641E+00  9016   0.146E+01    0.234E+00
DAV:   2    -0.290241134268E+03    0.58224E-01   -0.42090E-01 10456   0.512E+00    0.133E+00
DAV:   3    -0.290237177260E+03    0.39570E-02   -0.52255E-02 10536   0.110E+00    0.647E-01
DAV:   4    -0.290236018464E+03    0.11588E-02   -0.82260E-03 10600   0.716E-01    0.175E-01
DAV:   5    -0.290235286427E+03    0.73204E-03   -0.20789E-03 10728   0.300E-01    0.407E-02
DAV:   6    -0.290235377270E+03   -0.90843E-04   -0.51026E-04  9920   0.100E-01    0.390E-02
DAV:   7    -0.290235359541E+03    0.17729E-04   -0.39950E-05  7760   0.650E-02    0.155E-02
DAV:   8    -0.290235367362E+03   -0.78215E-05   -0.12341E-05  4504   0.235E-02    0.351E-03
DAV:   9    -0.290235372209E+03   -0.48464E-05   -0.59119E-06  4240   0.203E-02
   1 F= -.29023537E+03 E0= -.29023537E+03  d E =-.202910E-14

K2Se, as DFT relaxed it:
Fm-3m; a 7.624, b 7.624, c 7.624, α 90.0, β 90.0, γ 90.0
K 8c 0.250 0.750 0.750
Se 4a 0.000 0.000 0.000
K has 10 neighbours at 3.30–3.81 Å; Se has 8 neighbours at 3.30 Å.

The relaxation of K2Se on the coarser k-mesh, printed by the script:
step  energy/eV  volume/Å³  force/(eV/Å)  pressure/GPa  cycles
   1  -34.35961    113.049             0        -0.336       9
   2  -34.36197    110.803             0         0.021       9

VASP's OSZICAR for K2Se, on the final 5×5×5 k-mesh:
       N       E                     dE             d eps       ncg     rms          rms(c)
DAV:   1    -0.343755740286E+02   -0.34376E+02   -0.63138E-01   672   0.429E+00    0.128E+00
DAV:   2    -0.343628338502E+02    0.12740E-01   -0.29783E-02  1024   0.996E-01    0.541E-01
DAV:   3    -0.343619493247E+02    0.88453E-03   -0.88754E-03  1008   0.332E-01    0.281E-01
DAV:   4    -0.343621544711E+02   -0.20515E-03   -0.51436E-04   832   0.930E-02    0.194E-01
DAV:   5    -0.343623004748E+02   -0.14600E-03   -0.20872E-04   720   0.716E-02    0.780E-02
DAV:   6    -0.343623063023E+02   -0.58275E-05   -0.15081E-05   976   0.219E-02    0.401E-02
DAV:   7    -0.343623100064E+02   -0.37042E-05   -0.35197E-06   688   0.111E-02    0.234E-03
DAV:   8    -0.343623093769E+02    0.62953E-06   -0.28466E-07   928   0.376E-03
   1 F= -.34362309E+02 E0= -.34362309E+02  d E =-.758641E-33

The lowest states of the two searches for K2Se2O5, in the potential:
group  atoms  Å³/atom  meV/atom
P21       18    16.35       0.0
P21/m     18    18.46       0.6
P21/m     18    18.46       0.6
P21       18    17.74       1.2
P-1       18    16.55       1.5
Pc        18    16.43       1.6
Pc        18    16.42       1.6
Pc        18    18.10       2.3
P1        18    16.66       2.9
P-1       18    18.45       3.0
Pc        18    16.40       3.7
Cc        18    17.17       4.8

The lowest of them:
P21; a 4.610, b 11.012, c 5.797, α 90.0, β 90.1, γ 90.0
K 2a 0.987 0.171 0.610
K 2a 0.988 0.423 0.996
Se 2a 0.482 0.680 0.895
Se 2a 0.519 0.420 0.477
O 2a 0.125 0.919 0.485
O 2a 0.125 0.665 0.885
O 2a 0.471 0.506 0.246
O 2a 0.541 0.781 0.100
O 2a 0.449 0.265 0.375
K has 8 or 10 O at 2.73–3.20 Å; Se has 3 O at 1.65–1.85 Å.

The lowest states of the two searches for K2SeO3, in the potential:
group  atoms  Å³/atom  meV/atom
P-1       24    18.39       0.0
P-1       24    18.38       0.0
P-3       12    18.41       0.1
P-3       12    18.42       0.1
P321      36    18.44       1.6
P321      36    18.44       1.6
P-3c1     24    18.47       1.8
P-3c1     24    18.47       1.8
P-3       36    18.43       1.9
C2        24    18.44       3.2
C2        24    18.44       3.2
P321      12    18.50       4.3

The lowest of them:
P-1; a 6.089, b 6.880, c 10.535, α 90.0, β 90.0, γ 90.1
K 2i 0.742 0.497 0.756
K 2i 0.737 0.002 0.753
K 2i 0.752 0.360 0.095
K 2i 0.248 0.357 0.571
Se 2i 0.242 0.160 0.915
Se 2i 0.758 0.161 0.418
O 2i 0.996 0.263 0.887
O 2i 0.406 0.267 0.807
O 2i 0.321 0.263 0.052
O 2i 0.526 0.268 0.367
O 2i 0.954 0.262 0.326
O 2i 0.802 0.267 0.560
K has 6 or 7 O at 2.62–3.24 Å; Se has 3 O at 1.69 Å.

The lowest of them:
P21/c; a 5.107, b 14.470, c 7.163, α 90.0, β 132.5, γ 90.0
K 4e 0.753 0.091 0.750
Ag 4e 0.244 0.254 0.743
Se 4e 0.753 0.396 0.765
O 4e 0.099 0.105 0.581
O 4e 0.396 0.407 0.736
O 4e 0.726 0.218 0.191
K has 6 O at 2.68–2.80 Å; Ag has 5 O at 2.31–2.75 Å; Se has 3 O at 1.69–1.70 Å.

The lowest states of the two searches for K7AgSe4O12, in the potential:
group  atoms  Å³/atom  meV/atom
P-1       48    18.05       0.0
P-1       48    18.05       0.0
P1        48    18.05       1.1
P-1       48    18.09       1.4
P-1       48    18.09       1.4
P-1       48    18.02       2.2
P-1       48    18.02       2.2
P1        48    17.90       2.4
P1        48    18.09       2.7
P-1       48    17.86       2.8
P-1       48    17.86       2.8
P-1       48    17.93       2.8

The lowest of them:
P-1; a 5.827, b 10.674, c 13.932, α 89.6, β 89.4, γ 89.8
K 2i 0.216 0.754 0.730
K 2i 0.782 0.588 0.329
K 2i 0.722 0.612 0.830
K 2i 0.217 0.747 0.994
K 2i 0.275 0.727 0.240
K 2i 0.775 0.928 0.175
K 2i 0.725 0.956 0.675
Ag 2i 0.250 0.727 0.478
Se 2i 0.771 0.899 0.422
Se 2i 0.701 0.600 0.582
Se 2i 0.718 0.926 0.916
Se 2i 0.757 0.573 0.083
O 2i 0.408 0.614 0.590
O 2i 0.563 0.818 0.367
O 2i 0.477 0.600 0.102
O 2i 0.499 0.853 0.862
O 2i 0.195 0.558 0.851
O 2i 0.254 0.529 0.351
O 2i 0.286 0.930 0.135
O 2i 0.792 0.715 0.654
O 2i 0.224 0.967 0.640
O 2i 0.950 0.860 0.865
O 2i 0.013 0.826 0.381
O 2i 0.889 0.686 0.145
K has 6 to 8 O at 2.59–3.16 Å; Ag has 3 O at 2.18–2.57 Å; Se has 3 O at 1.67–1.71 Å.

The lowest states of the two searches for KAg3Se2O6, in the potential:
group  atoms  Å³/atom  meV/atom
P-1       24    15.21       0.0
P-1       24    15.20       0.0
P-1       24    15.26       0.6
P-1       24    15.42       0.9
P-1       24    15.41       0.9
P-1       24    15.22       1.3
P-1       24    15.22       1.3
P-1       24    15.18       1.9
P-1       24    15.31       1.9
P-1       24    15.45       2.3
P-1       24    15.44       2.3
P21       24    15.28       2.7

The lowest of them:
P-1; a 4.927, b 9.157, c 9.386, α 107.1, β 104.3, γ 105.4
K 2i 0.123 0.526 0.716
Ag 2i 0.605 0.366 0.871
Ag 2i 0.614 0.037 0.205
Ag 2i 0.173 0.888 0.401
Se 2i 0.353 0.261 0.441
Se 2i 0.092 0.226 0.013
O 2i 0.905 0.689 0.126
O 2i 0.703 0.276 0.439
O 2i 0.657 0.814 0.414
O 2i 0.730 0.196 0.009
O 2i 0.292 0.395 0.181
O 2i 0.863 0.910 0.724
K has 6 O at 2.62–2.82 Å; Ag has 5 or 6 O at 2.31–2.73 Å; Se has 3 O at 1.69–1.72 Å.

The lowest states of the two searches for K3AgSe2O7, in the potential:
group  atoms  Å³/atom  meV/atom
P-1       26    17.10       0.0
P21       26    17.10       3.4
P1        26    16.88      10.6
P1        26    17.44      11.1
P-1       26    16.92      13.3
P1        26    17.09      14.7
P1        26    17.09      14.7
P-1       52    17.38      15.7
P1        13    17.27      16.5
P1        26    17.27      16.5
P1        26    17.16      16.9
P-1       52    17.42      17.8

The lowest of them:
P-1; a 5.564, b 7.388, c 10.824, α 87.9, β 89.4, γ 89.7
K 2i 0.761 0.455 0.237
K 2i 0.254 0.316 0.413
K 2i 0.749 0.950 0.257
Ag 2i 0.264 0.628 0.062
Se 2i 0.250 0.778 0.414
Se 2i 0.228 0.190 0.073
O 2i 0.296 0.364 0.166
O 2i 0.252 0.976 0.342
O 2i 0.491 0.664 0.376
O 2i 0.754 0.204 0.435
O 2i 0.012 0.666 0.375
O 2i 0.700 0.721 0.068
O 2i 0.078 0.807 0.925
K has 6 to 8 O at 2.62–2.97 Å; Ag has 3 O at 2.21–2.53 Å; Se has 3 or 4 O at 1.63–1.71 Å.

The lowest states of the two searches for K3AgSe2O8, in the potential:
group  atoms  Å³/atom  meV/atom
Pc        28    16.09       0.0
P21       28    16.07       0.4
P21       28    16.07       0.4
P-1       28    16.10       0.6
P1        28    16.07       1.6
P1        28    16.16       1.6
Pc        56    16.67       1.8
C2/c      28    15.88       2.1
C2/c      28    15.88       2.1
P1        56    16.29       2.8
P21       28    16.09       2.8
P1        56    16.29       2.8

The lowest of them:
Pc; a 5.807, b 7.674, c 11.441, α 90.0, β 117.9, γ 90.0
K 2a 0.034 0.244 0.539
K 2a 0.983 0.270 0.963
K 2a 0.314 0.914 0.843
Ag 2a 0.697 0.443 0.163
Se 2a 0.654 0.996 0.674
Se 2a 0.344 0.532 0.327
O 2a 0.688 0.195 0.634
O 2a 0.803 0.141 0.123
O 2a 0.635 0.480 0.444
O 2a 0.315 0.538 0.685
O 2a 0.122 0.567 0.854
O 2a 0.781 0.026 0.335
O 2a 0.342 0.954 0.606
O 2a 0.297 0.741 0.321
K has 7 or 8 O at 2.60–3.12 Å; Ag has 5 O at 2.35–2.79 Å; Se has 4 O at 1.62–1.65 Å.
